# Local structure and the atoms' vibrations: Al5Bi2Cl21, polymorph S515

The nominal charges in Al5Bi2Cl21 are Al +3, Bi +3 and Cl -1.

Local structure and the atoms' vibrations of polymorph S515: near contacts, from the learned potential's harmonic phonons
| Pair | Contacts in the primitive cell | Mean length (Å) | Static variance (Å²) | Thermal σ² at 20 K (Å²) | At 300 K | Range of lengths (Å) | Range of σ² at 300 K |
| --- | --- | --- | --- | --- | --- | --- | --- |
| Al–Cl | 40 | 2.149 | 0.0045 | 0.0024 | 0.0033 | 2.065 to 2.289 | 0.0023 to 0.0053 |
| Bi–Cl | 4 | 2.395 | 0.0000 | 0.0016 | 0.0024 | 2.394 to 2.396 | 0.0024 to 0.0025 |

The atoms' vibrations in S515, where β is the reduced partition function ratio for a nominal isotope one unit heavier than the element's mean mass
| Element | Kinetic energy at 300 K (meV) | Mean force constant (N/m) | 1000 ln β per mass unit at 300 K | At 600 K |
| --- | --- | --- | --- | --- |
| Al | 50.37 | 272 | 16.03 | 4.29 |
| Cl | 42.07 | 98 | 3.50 | 0.91 |
| Bi | 39.64 | 146 | 0.16 | 0.04 |

Limits and warnings
The motion is harmonic, so the peaks are symmetric. These values have no error bar of their own.
With the force constants interpolated between the supercell's own wave vectors, S515 has imaginary modes down to 0.14i THz, which are left out of any sum that meets them. At q = (−1/12, −1/12, −1/6) in the conventional cell's reciprocal axes, interpolation gives 0.14i THz, and a supercell that holds that wave vector gives 0.15 THz. So that mode is an artefact of the interpolation.
In S515 43% of the rms force at 300 K isn't harmonic, so its values at that temperature and above are rough.
No separate long-range electric term is added to the phonons, so the splitting of longitudinal from transverse optical modes is missing at Γ and rough near it.

Wall time and hardware
The phonons, the pair distributions and the neutron spectra together, in the learned potential, for S515 (56 atoms in the cell): 55 s on one H100 and 20 CPU cores, both shared with up to five other calculations.
